# Excerpts of the magnetic runs: Ba5Eu2Se4O16 (part 3 of 3)

These runs are our DFT code's, and start from VASP's structure. Unless another functional is named they are based on r²SCAN, with a Hubbard U where the polymorph has one.

The nominal charges in Ba5Eu2Se4O16 are Ba +2, Eu +3, Se +4 and O -2.

The order that is called the lowest from here on, polymorph S6
uudd in 100/010/001

Heisenberg fit, E = −Σ J s·s′ over pairs of unit spins within 12.37 Å, polymorph S6: 30 orders, rms energy 6.929 meV, rms miss of an order that is left out 0.387 meV
pair   distance (Å)  pairs a cell  J (meV)         error (meV)
Eu–Eu  4.45–4.45     2             -1.732          0.032
Eu–Eu  4.48–4.49     2             -1.547          0.032
Eu–Eu  4.54–4.54     2             0.603           0.027
Eu–Eu  4.58–4.58     2             0.619           0.027
Eu–Eu  6.37–6.37     4             -0.006          0.016
Eu–Eu  6.39–6.40     4             -0.003          0.016
Eu–Eu  8.93–8.93     4             -0.083          0.011
Eu–Eu  9.12–9.12     4             -0.031          0.011
Eu–Eu  10.01–10.02   4             not determined
Eu–Eu  10.04–10.05   4             not determined
Eu–Eu  10.15–10.16   8             -0.000          0.007
Eu–Eu  11.70–11.70   4             0.007           0.011
Eu–Eu  12.25–12.27   2             not determined

Our DFT code, HSE06, polymorph S6, the lowest order, run in supercell 100/010/002
Crystal: 108 atoms, lattice volume = 1905.511 Å³
Magnetization: 0.0000 μB (488.0000 up, 488.0000 down)
Absolute magnetization: 49.2263 μB (∫|ρ↑−ρ↓|, with the PAW one-centre terms)
E sigma→0 (E₀):  -313132.046786 eV

Our DFT code, HSE06, polymorph S6, a rival (uudddduu in 100/010/002), run in supercell 100/010/002
Crystal: 108 atoms, lattice volume = 1905.511 Å³
Magnetization: 0.0000 μB (488.0000 up, 488.0000 down)
Absolute magnetization: 49.2263 μB (∫|ρ↑−ρ↓|, with the PAW one-centre terms)
E sigma→0 (E₀):  -313132.046787 eV

That rival above the lowest order, polymorph S6. It is the closest among the orders that fit one supercell with the lowest, kept their moments before the hybrid and differ from it in the fitted pairs' alignments. The hybrid's difference is rounded to a hundredth of a meV
functional  meV a primitive cell
r²SCAN+U    0.000
HSE06       -0.000

Classical Monte Carlo on the fitted couplings, without anisotropy, polymorph S6. Those that aren't determined keep the damped fit's own values. The order parameter m is the root of the spins' share in their strongest wavevector, and the other columns are the largest cell's. χ is from the net moment's mean square with nothing subtracted, so in a cell with a net moment it grows with the cell
T (K)  m, 576 spins  m, 1536 spins  m, 3200 spins  C (k_B a spin)  χ (μB/T a spin)  net moment / saturation  wavevector
2      0.876         0.878          0.878          1.01            0.223            0.004                    0 0 0
2.5    0.831         0.843          0.849          1.08            0.196            0.004                    0 0 0
3.32   0.794         0.791          0.739          1.04            0.211            0.005                    0 0 0
4.4    0.692         0.681          0.697          1.01            0.209            0.006                    0 0 0
5.45   0.644         0.574          0.554          1.35            0.234            0.007                    0 0 0
7.23   0.465         0.369          0.319          1.48            0.242            0.008                    0 0 0.125
9.59   0.265         0.183          0.135          1.04            0.27             0.009                    0 0 0.125
11.9   0.212         0.140          0.102          0.99            0.27             0.010                    0 0 0.125
15.7   0.178         0.119          0.085          0.53            0.258            0.012                    0 0.1 0

Peaks in that Monte Carlo, polymorph S6
spins  peak of m's variance (K)  maximum of smoothed C (K)  its height (k_B a spin)
576    5.93                      7.76                       1.51
1536   6.62                      7.23                       1.55
3200   6.61                      7.76                       1.61
peak of m's variance for 8 sets of couplings drawn from the fit's errors, each cooled through half as many temperatures, 576 spins (K): 6.74, 4.28, 1.83, 7.77, 1.79, 3.67, 4.32, 3.17
their standard deviation (K): 2.14
m at the lowest temperature (0.37 K), from the smallest cell to the largest: 0.979, 0.978, 0.979
the largest cell's strongest wavevector at the 43 temperatures below the peak: 0 0 0 at 43
its highest m there: 0.979

The lowest order after its own relaxation in r²SCAN+U+D4, polymorph S6
state         atoms  volume (Å³ an atom)  space group  E (eV)         gap (eV)  moments (μB)
lowest order  54     17.644               P2           -156825.57233  1.558     Eu +5.93,+5.92,-5.93,-5.92



Our DFT code, the run with spin–orbit coupling, polymorph S6. Fully relativistic potentials give this energy a zero of its own.
  R²SCAN+U gives a shell that isn't half full too little orbital moment, in an f shell by several times, so its orbital and total
  moments here are unreliable
Magnetization: |M| = 0.0001 μB,  M = (+0.0000, -0.0001, +0.0000) μB
E sigma→0 (E₀):  -156587.763341 eV
--- Hubbard shell moments (per corrected site; Tr N in electrons; μ in μ_B) ---
  shell 0 (Eu): Tr N=6.1568  μ_S=(+5.9737, +0.0007, -0.0003)  μ_L=(-0.3279, -0.0256, +0.0028)  μ=(+5.6458, -0.0248, +0.0026)
  shell 1 (Eu): Tr N=6.1606  μ_S=(+5.9736, -0.0006, -0.0001)  μ_L=(-0.3231, +0.0255, -0.0014)  μ=(+5.6505, +0.0248, -0.0014)
  shell 2 (Eu): Tr N=6.1567  μ_S=(-5.9736, +0.0007, +0.0002)  μ_L=(+0.3271, -0.0255, -0.0023)  μ=(-5.6465, -0.0249, -0.0021)
  shell 3 (Eu): Tr N=6.1606  μ_S=(-5.9737, -0.0007, +0.0001)  μ_L=(+0.3245, +0.0266, +0.0003)  μ=(-5.6492, +0.0259, +0.0004)

Our DFT code, high-frequency dielectric tensor by linear response in HSE06, polymorph S6, and the hybrid's share of exact exchange
  3.377    0.000   -0.073
  0.000    3.422    0.000
 -0.073    0.000    3.108
3 / trace = 3 / 9.907 = 0.303
Our DFT code warned that the k-mesh looks too coarse for this response.

On the structure relaxed in r2SCAN+EpsX+D4, polymorph S6 (54 atoms, P2, 17.322 Å³ an atom). The gaps are between the points of a coarse k-mesh, and so are upper limits
method and order                E (eV)         gap (eV)  net moment (μB)  moments (μB)
r2SCAN+EpsX+D4, lowest order    -156796.68321  5.543     0.0              Eu +5.90,+5.90,-5.90,-5.90
r2SCAN+EpsX+D4, parallel spins  -156796.67575  5.399     24.0             Eu +5.90,+5.89,+5.90,+5.89
HSE06+D4, lowest order          -156575.7467   3.238     0.0              Eu +5.88,+5.88,-5.88,-5.88

The lowest order's own cell after that relaxation, and its moments over 0.3 μB, polymorph S6
a =   8.8751  -0.0002  -0.0192  (Å; length 8.875)
b =  -0.0002   9.0803  -0.0003  (Å; length 9.080)
c =  -0.5380  -0.0003  11.6080  (Å; length 11.620)
element  fractional position   moment (μB)
Eu       0.7517 0.2568 0.5040  +5.90
Eu       0.7497 0.7586 0.5038  +5.89
Eu       0.2489 0.2568 0.4958  -5.90
Eu       0.2508 0.7586 0.4959  -5.89

Starting structure, polymorph S7, from a relaxation in r²SCAN+rVV10 that didn't meet its tolerances
atoms  volume (Å³ an atom)
54     17.608

Our DFT code, linear response in r²SCAN+U, polymorph S7, in a first state, with U in = Eu 4.0 eV, cell repeated 1×1×1
Crystal: 54 atoms, lattice volume = 950.840 Å³
The response gave no U.

Mean energy of the shell's filled levels (eV), polymorph S7, and the U at which r²SCAN+U meets HSE06: U in + (HSE06 − at U in) / (at U in + 1 − at U in)
element  measured from                      HSE06  at U in  at U in + 1  U (eV)
Eu       the mean of the filled O p levels  0.611  -0.052   -0.744       3.04

Our DFT code, linear response in r²SCAN+U, polymorph S7, in the lowest state of an earlier search, with U in = Eu 3.04 eV, cell repeated 1×1×1
Crystal: 54 atoms, lattice volume = 950.840 Å³
Eu (atom 50 and its equivalents): n₀ = 6.1848, χ₀ = -0.1211 eV⁻¹, χ = -0.0816 eV⁻¹, U = 3.983 eV
Eu (atom 51 and its equivalents): n₀ = 6.1754, χ₀ = -0.1163 eV⁻¹, χ = -0.0798 eV⁻¹, U = 3.922 eV
Eu (atom 52 and its equivalents): n₀ = 6.1859, χ₀ = -0.1216 eV⁻¹, χ = -0.0821 eV⁻¹, U = 3.946 eV
Eu (atom 53 and its equivalents): n₀ = 6.1963, χ₀ = -0.1232 eV⁻¹, χ = -0.0824 eV⁻¹, U = 4.008 eV

Our DFT code, linear response in r²SCAN+U, polymorph S7, in the lowest state of the search below, with U in = Eu 3.96 eV, cell repeated 1×1×1
Crystal: 54 atoms, lattice volume = 950.840 Å³
Eu (atom 50 and its equivalents): n₀ = 6.1538, χ₀ = -0.0940 eV⁻¹, χ = -0.0700 eV⁻¹, U = 3.636 eV
Eu (atom 51 and its equivalents): n₀ = 6.1453, χ₀ = -0.0894 eV⁻¹, χ = -0.0678 eV⁻¹, U = 3.554 eV
Eu (atom 52 and its equivalents): n₀ = 6.1558, χ₀ = -0.0950 eV⁻¹, χ = -0.0706 eV⁻¹, U = 3.613 eV
Eu (atom 53 and its equivalents): n₀ = 6.1644, χ₀ = -0.0972 eV⁻¹, χ = -0.0715 eV⁻¹, U = 3.689 eV

U by element, polymorph S7. The U used comes from the state before the last search, as the mean over that element's sites, and the last column is how far it moves when recalculated in that search's lowest state
element  U used (eV)  from             change (eV)
Eu       3.96         linear response  -0.34

Occupation-matrix control in r²SCAN+U, polymorph S7, Eu with 6 electrons: 11 of 11 starts converged (its two orbital bases give 11 distinct high-spin fillings), and the lowest 10 are listed. Heights are counted from the state that the search began with, which lies below them all
start                                              above lowest (eV an ion)  gap (eV)  moments (μB)
↑ z3 xz2 yz2 z(x2-y2) xyz y(3x2-y2), ↓ none        0.0018                    1.54      Eu |m| 5.88 to 5.90
↑ z3 xz2 yz2 z(x2-y2) xyz x(x2-3y2), ↓ none        0.0018                    1.54      Eu |m| 5.88 to 5.90
↑ z3 xz2 z(x2-y2) xyz x(x2-3y2) y(3x2-y2), ↓ none  0.0023                    1.54      Eu |m| 5.89 to 5.90
↑ x3 y3 x(y2-z2) y(z2-x2) z(x2-y2) xyz, ↓ none     0.0032                    1.50      Eu |m| 5.88 to 5.90
↑ z3 yz2 z(x2-y2) xyz x(x2-3y2) y(3x2-y2), ↓ none  0.0075                    1.37      Eu |m| 5.88 to 5.90
↑ y3 z3 x(y2-z2) y(z2-x2) z(x2-y2) xyz, ↓ none     0.1022                    1.63      Eu |m| 5.88 to 5.92
↑ x3 z3 x(y2-z2) y(z2-x2) z(x2-y2) xyz, ↓ none     0.1922                    0.96      Eu |m| 5.84 to 5.91
↑ x3 y3 z3 y(z2-x2) z(x2-y2) xyz, ↓ none           0.2051                    1.31      Eu |m| 5.83 to 5.86
↑ x3 y3 z3 x(y2-z2) z(x2-y2) xyz, ↓ none           0.2099                    1.30      Eu |m| 5.83 to 5.85
↑ x3 y3 z3 x(y2-z2) y(z2-x2) xyz, ↓ none           0.2150                    1.28      Eu |m| 5.83 to 5.86

Our DFT code, U-ramping in r²SCAN+U, polymorph S7 (some columns)
ramp step   1: up U = 0.0000 eV  F+E_penalty+E_count = -156823.44001655 eV  (n_scf = 78, accepted)
ramp step   2: up U = 0.2500 eV  F+E_penalty+E_count = -156823.25836060 eV  (n_scf = 36, accepted)
ramp step   3: up U = 0.5000 eV  F+E_penalty+E_count = -156823.08748545 eV  (n_scf = 34, accepted)
ramp step   4: up U = 1.0000 eV  F+E_penalty+E_count = -156822.76927738 eV  (n_scf = 40, accepted)
ramp step   5: up U = 1.5000 eV  F+E_penalty+E_count = -156822.47464105 eV  (n_scf = 41, accepted)
ramp step   6: up U = 2.2500 eV  F+E_penalty+E_count = -156822.06770280 eV  (n_scf = 44, accepted)
ramp step   7: up U = 3.0000 eV  F+E_penalty+E_count = -156821.69757914 eV  (n_scf = 50, accepted)
ramp step   8: up U = 3.7500 eV  F+E_penalty+E_count = -156821.36114710 eV  (n_scf = 52, accepted)
ramp step   9: up U = 3.9600 eV  F+E_penalty+E_count = -156821.27263192 eV  (n_scf = 35, accepted)

The routes to the ground state at that U, polymorph S7. Each is named for its start, which the run is free to leave. The fillings tried have the nominal charge's count of electrons, or one within an electron of it. Where none of them beat the state that the search began with, an element's lowest filling is that state's
route                          E (eV)         gap (eV)  moments (μB)
lowest of all                  -156821.28096  1.776     Eu -5.90,+5.91,+5.90,-5.89
each element's lowest filling  -156821.27299  1.513     Eu +5.89,+5.90,+5.89,+5.89
Our code's search              -156821.28096  1.776     Eu -5.90,+5.91,+5.90,-5.89
U-ramping                      -156821.27263  1.608     Eu +5.89,+5.90,+5.89,+5.89

Unlike fillings after relaxation of the cell and atoms in r²SCAN+U+D4, polymorph S7. The spin orders are calculated on filling 1
state      atoms  volume (Å³ an atom)  space group  E (eV)         gap (eV)  moments (μB)
filling 1  54     17.787               P1           -156825.3932   1.454     Eu +5.91,+5.90,+5.91,+5.90
filling 2  54     17.793               P1           -156825.38298  1.447     Eu +5.91,+5.90,+5.91,+5.90

The primitive cell to which the supercells and wavevectors below refer, and its spins, polymorph S7
a =   8.9109   0.0131   0.0140  (Å; length 8.911)
b =  -0.0326   9.1291   0.0029  (Å; length 9.129)
c =  -4.1372  -0.2583  11.8007  (Å; length 12.508)
element  fractional position   moment (μB)
Eu       0.4983 0.3557 0.4993  +5.91
Eu       0.5020 0.8545 0.4988  +5.90
Eu       0.9998 0.3575 0.5023  +5.91
Eu       0.0029 0.8601 0.5022  +5.90

Collinear spin orders in r²SCAN+U, polymorph S7, with the occupation matrices held (which in tests changed such energies by up to about a third): the lowest 14 of 30, each against parallel spins in its own supercell (rows of the matrix on the primitive cell)
supercell    spins     above parallel (meV a primitive cell)  gap (eV)
100/011/002  udduduud  -9.155                                 1.77
100/010/002  udduduud  -9.053                                 1.78
100/020/001  udduduud  -9.007                                 1.77
100/011/002  uudddduu  -8.891                                 1.77
100/010/001  uddu      -8.796                                 1.79
100/020/001  uudddduu  -8.750                                 1.77
100/010/002  uudddduu  -8.690                                 1.66
100/010/001  uudd      -8.430                                 1.67
101/011/002  uduududd  -5.669                                 1.71
101/011/002  uuuddddu  -5.418                                 1.70
101/011/002  udddduuu  -5.406                                 1.70
101/010/002  uduududd  -5.374                                 1.73
200/010/001  uduududd  -5.373                                 1.73
101/011/002  uududdud  -5.181                                 1.71

The order that is called the lowest from here on, polymorph S7
udduduud in 100/011/002


Our DFT code, HSE06, polymorph S7, the lowest order, run in supercell 100/011/002
Crystal: 108 atoms, lattice volume = 1921.017 Å³
Magnetization: 0.0000 μB (488.0000 up, 488.0000 down)
Absolute magnetization: 49.1263 μB (∫|ρ↑−ρ↓|, with the PAW one-centre terms)
E sigma→0 (E₀):  -313132.186138 eV

Our DFT code, HSE06, polymorph S7, a rival (uudddduu in 100/011/002), run in supercell 100/011/002
Crystal: 108 atoms, lattice volume = 1921.017 Å³
Magnetization: 0.0000 μB (488.0000 up, 488.0000 down)
Absolute magnetization: 49.1250 μB (∫|ρ↑−ρ↓|, with the PAW one-centre terms)
E sigma→0 (E₀):  -313132.185756 eV

That rival above the lowest order, polymorph S7. It is the closest among the orders that fit one supercell with the lowest, kept their moments before the hybrid and differ from it in the fitted pairs' alignments. The hybrid's difference is rounded to a hundredth of a meV
functional  meV a primitive cell
r²SCAN+U    0.264
HSE06       0.190
other orders that lie below that rival in r²SCAN+U and weren't run in HSE06: 2, the nearest within 0.101 meV of the lowest

Classical Monte Carlo on the fitted couplings, without anisotropy, polymorph S7. Those that aren't determined keep the damped fit's own values. The order parameter m is the root of the spins' share in their strongest wavevector, and the other columns are the largest cell's. χ is from the net moment's mean square with nothing subtracted, so in a cell with a net moment it grows with the cell
T (K)  m, 576 spins  m, 1536 spins  m, 3840 spins  C (k_B a spin)  χ (μB/T a spin)  net moment / saturation  wavevector
0.246  0.621         0.672          0.652          1.12            0.296            0.001                    0 0 0.125
0.326  0.601         0.534          0.482          1.01            0.324            0.002                    0 0 0
0.433  0.622         0.523          0.474          1.19            0.295            0.002                    0 0 0
0.575  0.530         0.450          0.398          1.08            0.342            0.002                    0 0 0.125
0.762  0.457         0.383          0.373          1.00            0.308            0.003                    0 0 0.25
1.01   0.400         0.353          0.317          0.98            0.319            0.003                    0 0 0.25
1.34   0.381         0.316          0.254          1.09            0.33             0.004                    0 0 0.25
1.78   0.367         0.263          0.220          1.22            0.329            0.004                    0 0 0.25

Peaks in that Monte Carlo, polymorph S7
spins  peak of m's variance (K)  maximum of smoothed C (K)  its height (k_B a spin)
576    0.41                      0.185                      1.16
1536   0.4                       2.54                       1.20
3840   0.78                      2.37                       1.20
peak of m's variance for 8 sets of couplings drawn from the fit's errors, each cooled through half as many temperatures, 576 spins (K): 1.43, 1.85, 2.43, 1.46, 0.71, 2.31, 1.65, 0.38
their standard deviation (K): 0.71
m at the lowest temperature (0.185 K), from the smallest cell to the largest: 0.687, 0.659, 0.646
the largest cell's strongest wavevector at the 21 temperatures below the peak: 0 0 0 at 8; 0 0 0.125 at 8; 0 0 0.375 at 3; 0 0 0.25 at 2
its highest m there: 0.657, too low to establish an order with one wavevector

The lowest order after its own relaxation in r²SCAN+U+D4, polymorph S7. A supercell has its own k-mesh, so this energy doesn't compare with the primitive cell's
state         atoms  volume (Å³ an atom)  space group  E (eV)         gap (eV)  moments (μB)
lowest order  108    17.787               P1           -313650.80558  1.755     Eu +5.91,-5.91,-5.92,+5.90,-5.91,+5.91,+5.92,-5.90



Our DFT code, the run with spin–orbit coupling, polymorph S7. Fully relativistic potentials give this energy a zero of its own.
  R²SCAN+U gives a shell that isn't half full too little orbital moment, in an f shell by several times, so its orbital and total
  moments here are unreliable
Magnetization: |M| = 0.0000 μB,  M = (+0.0000, -0.0000, +0.0000) μB
E sigma→0 (E₀):  -313175.233103 eV
--- Hubbard shell moments (per corrected site; Tr N in electrons; μ in μ_B) ---
  shell 0 (Eu): Tr N=6.1374  μ_S=(+5.9609, +0.0008, -0.0002)  μ_L=(-0.3359, -0.0206, +0.0067)  μ=(+5.6249, -0.0198, +0.0065)
  shell 1 (Eu): Tr N=6.1365  μ_S=(-5.9582, +0.0007, +0.0002)  μ_L=(+0.3342, -0.0215, -0.0055)  μ=(-5.6240, -0.0208, -0.0053)
  shell 2 (Eu): Tr N=6.1511  μ_S=(-5.9666, +0.0009, -0.0005)  μ_L=(+0.3264, -0.0247, +0.0085)  μ=(-5.6402, -0.0238, +0.0079)
  shell 3 (Eu): Tr N=6.1474  μ_S=(+5.9634, +0.0008, +0.0002)  μ_L=(-0.3286, -0.0222, -0.0041)  μ=(+5.6348, -0.0213, -0.0039)
  shell 4 (Eu): Tr N=6.1374  μ_S=(-5.9609, -0.0008, +0.0002)  μ_L=(+0.3359, +0.0206, -0.0067)  μ=(-5.6249, +0.0198, -0.0065)
  (the other shells' lines are left out)

Our DFT code, high-frequency dielectric tensor by linear response in HSE06, polymorph S7, and the hybrid's share of exact exchange
  3.343    0.005    0.052
  0.005    3.387   -0.047
  0.052   -0.047    3.085
3 / trace = 3 / 9.816 = 0.306
Our DFT code warned that the k-mesh looks too coarse for this response.

On the structure relaxed in r2SCAN+EpsX+D4, polymorph S7 (108 atoms, P1, 17.424 Å³ an atom). The gaps are between the points of a coarse k-mesh, and so are upper limits
method and order                E (eV)         gap (eV)  net moment (μB)  moments (μB)
r2SCAN+EpsX+D4, lowest order    -313592.90148  5.69      0.0              Eu +5.90,-5.89,-5.90,+5.89,-5.90,+5.89,+5.90,-5.89
r2SCAN+EpsX+D4, parallel spins  -313592.89011  5.379     48.0             Eu +5.89,+5.89,+5.89,+5.89,+5.89,+5.89,+5.89,+5.89
HSE06+D4, lowest order          -313151.60708  3.326     0.0              Eu +5.88,-5.87,-5.88,+5.87,-5.88,+5.87,+5.88,-5.87

The lowest order's own cell after that relaxation, and its moments over 0.3 μB, polymorph S7
a =   8.8658   0.0152   0.0153  (Å; length 8.866)
b =  -4.1445   8.8067  11.6761  (Å; length 15.201)
c =  -4.0842  -9.3493  11.6913  (Å; length 15.517)
element  fractional position   moment (μB)
Eu       0.4980 0.4272 0.0718  +5.90
Eu       0.5021 0.6764 0.8222  -5.89
Eu       0.9997 0.4299 0.0724  -5.90
Eu       0.0030 0.6812 0.8211  +5.89
Eu       0.4980 0.9272 0.5718  -5.90
Eu       0.5021 0.1764 0.3222  +5.89
Eu       0.9997 0.9299 0.5724  +5.90
Eu       0.0030 0.1812 0.3211  -5.89

Starting structure, polymorph S8, from a relaxation in r²SCAN+rVV10 that didn't meet its tolerances
atoms  volume (Å³ an atom)
54     17.652

Our DFT code, linear response in r²SCAN+U, polymorph S8, in a first state, with U in = Eu 4.0 eV, cell repeated 1×1×1
Crystal: 54 atoms, lattice volume = 953.188 Å³
Eu (atom 50 and its equivalents): n₀ = 6.1470, χ₀ = -0.0900 eV⁻¹, χ = -0.0682 eV⁻¹, U = 3.549 eV
Eu (atom 51 and its equivalents): n₀ = 6.1631, χ₀ = -0.0996 eV⁻¹, χ = -0.0726 eV⁻¹, U = 3.736 eV
Eu (atom 52 and its equivalents): n₀ = 6.1637, χ₀ = -0.1008 eV⁻¹, χ = -0.0731 eV⁻¹, U = 3.751 eV
Eu (atom 53 and its equivalents): n₀ = 6.1473, χ₀ = -0.0902 eV⁻¹, χ = -0.0683 eV⁻¹, U = 3.552 eV

Our DFT code, linear response in r²SCAN+U, polymorph S8, in the lowest state of the search below, with U in = Eu 3.65 eV, cell repeated 1×1×1
Crystal: 54 atoms, lattice volume = 953.188 Å³
Eu (atom 50 and its equivalents): n₀ = 6.1615, χ₀ = -0.1025 eV⁻¹, χ = -0.0741 eV⁻¹, U = 3.735 eV
Eu (atom 51 and its equivalents): n₀ = 6.1705, χ₀ = -0.1064 eV⁻¹, χ = -0.0756 eV⁻¹, U = 3.814 eV
Eu (atom 52 and its equivalents): n₀ = 6.1715, χ₀ = -0.1079 eV⁻¹, χ = -0.0763 eV⁻¹, U = 3.833 eV
Eu (atom 53 and its equivalents): n₀ = 6.1615, χ₀ = -0.1025 eV⁻¹, χ = -0.0741 eV⁻¹, U = 3.728 eV

U by element, polymorph S8. The U used comes from the state before the last search, as the mean over that element's sites, and the last column is how far it moves when recalculated in that search's lowest state
element  U used (eV)  from             change (eV)
Eu       3.65         linear response  0.13

Occupation-matrix control in r²SCAN+U, polymorph S8, Eu with 6 electrons: 11 of 11 starts converged (its two orbital bases give 11 distinct high-spin fillings), and the lowest 10 are listed
start                                              above lowest (eV an ion)  gap (eV)  moments (μB)
↑ x3 z3 x(y2-z2) y(z2-x2) z(x2-y2) xyz, ↓ none     0.0000                    1.49      Eu |m| 5.90 to 5.90
↑ z3 xz2 yz2 z(x2-y2) xyz x(x2-3y2), ↓ none        0.0000                    1.49      Eu |m| 5.90 to 5.90
↑ z3 yz2 z(x2-y2) xyz x(x2-3y2) y(3x2-y2), ↓ none  0.0000                    1.49      Eu |m| 5.90 to 5.90
↑ x3 y3 x(y2-z2) y(z2-x2) z(x2-y2) xyz, ↓ none     0.0017                    1.51      Eu |m| 5.90 to 5.90
↑ z3 xz2 z(x2-y2) xyz x(x2-3y2) y(3x2-y2), ↓ none  0.0044                    1.39      Eu |m| 5.90 to 5.90
↑ z3 xz2 yz2 z(x2-y2) xyz y(3x2-y2), ↓ none        0.0069                    1.24      Eu |m| 5.89 to 5.90
↑ y3 z3 x(y2-z2) y(z2-x2) z(x2-y2) xyz, ↓ none     0.0981                    1.50      Eu |m| 5.90 to 5.92
↑ x3 y3 z3 y(z2-x2) z(x2-y2) xyz, ↓ none           0.2152                    1.21      Eu |m| 5.85 to 5.86
↑ x3 y3 z3 x(y2-z2) z(x2-y2) xyz, ↓ none           0.2178                    1.19      Eu |m| 5.84 to 5.85
↑ x3 y3 z3 x(y2-z2) y(z2-x2) xyz, ↓ none           0.2223                    1.15      Eu |m| 5.84 to 5.85

Our DFT code, U-ramping in r²SCAN+U, polymorph S8 (some columns)
ramp step   1: up U = 0.0000 eV  F+E_penalty+E_count = -156823.39218519 eV  (n_scf = 86, accepted)
ramp step   2: up U = 0.2500 eV  F+E_penalty+E_count = -156823.20934512 eV  (n_scf = 40, accepted)
ramp step   3: up U = 0.5000 eV  F+E_penalty+E_count = -156823.03686284 eV  (n_scf = 41, accepted)
ramp step   4: up U = 1.0000 eV  F+E_penalty+E_count = -156822.71497875 eV  (n_scf = 48, accepted)
ramp step   5: up U = 1.5000 eV  F+E_penalty+E_count = -156822.41664952 eV  (n_scf = 49, accepted)
ramp step   6: up U = 2.2500 eV  F+E_penalty+E_count = -156822.00490391 eV  (n_scf = 57, accepted)
ramp step   7: up U = 3.0000 eV  F+E_penalty+E_count = -156821.63144101 eV  (n_scf = 60, accepted)
ramp step   8: up U = 3.6500 eV  F+E_penalty+E_count = -156821.33644976 eV  (n_scf = 57, accepted)

The routes to the ground state at that U, polymorph S8. Each is named for its start, which the run is free to leave. The fillings tried have the nominal charge's count of electrons, or one within an electron of it. Where none of them beat the state that the search began with, an element's lowest filling is that state's
route                          E (eV)         gap (eV)  moments (μB)
lowest of all                  -156821.35866  1.676     Eu +5.91,-5.90,-5.91,+5.91
each element's lowest filling  -156821.35243  1.485     Eu +5.90,+5.90,+5.90,+5.90
Our code's search              -156821.35866  1.676     Eu +5.91,-5.90,-5.91,+5.91
U-ramping                      -156821.33645  1.454     Eu +5.90,+5.90,+5.90,+5.90

Unlike fillings after relaxation of the cell and atoms in r²SCAN+U+D4, polymorph S8. The spin orders are calculated on filling 1
state      atoms  volume (Å³ an atom)  space group  E (eV)         gap (eV)  moments (μB)
filling 1  54     17.762               P1           -156825.52819  1.457     Eu +5.91,+5.91,+5.91,+5.91
filling 2  54     17.751               P1           -156825.49205  1.29      Eu +5.91,+5.91,+5.91,+5.91

The same in HSE06+D4, polymorph S8
state      E (eV)         gap (eV)  moments (μB)
filling 1  -156575.72233  3.024     Eu +5.89,+5.89,+5.89,+5.89
filling 2  -156575.68958  2.819     Eu +5.89,+5.89,+5.89,+5.89

The primitive cell to which the supercells and wavevectors below refer, and its spins, polymorph S8
a =   8.9257  -0.0045   0.0042  (Å; length 8.926)
b =   0.0501   9.1261   0.0042  (Å; length 9.126)
c =   0.3935   0.2375  11.7753  (Å; length 11.784)
element  fractional position   moment (μB)
Eu       0.7417 0.7466 0.5000  +5.91
Eu       0.7396 0.2460 0.4940  +5.92
Eu       0.2392 0.7426 0.5083  +5.91
Eu       0.2407 0.2399 0.5021  +5.91

Collinear spin orders in r²SCAN+U, polymorph S8, with the occupation matrices held (which in tests changed such energies by up to about a third): the lowest 14 of 32, each against parallel spins in its own supercell (rows of the matrix on the primitive cell)
supercell    spins     above parallel (meV a primitive cell)  gap (eV)
100/010/001  uudd      -11.670                                1.60
100/010/002  uudddduu  -11.670                                1.60
100/011/002  udduduud  -10.080                                1.67
100/011/002  uudddduu  -9.971                                 1.68
100/020/001  uudddduu  -9.560                                 1.68
100/010/001  uddu      -7.329                                 1.66
100/010/002  udduduud  -7.328                                 1.66
101/010/002  uuuudddd  -6.237                                 1.58
101/010/002  uudddduu  -6.127                                 1.56
110/020/001  uduududd  -4.908                                 1.67
110/020/001  ududdudu  -4.714                                 1.67
110/020/001  uudddduu  -4.619                                 1.65
101/010/002  uduududd  -4.569                                 1.63
100/011/002  uuuddddu  -4.368                                 1.63

The order that is called the lowest from here on, polymorph S8
uudd in 100/010/001

Heisenberg fit, E = −Σ J s·s′ over pairs of unit spins within 12.36 Å, polymorph S8: 32 orders, rms energy 5.821 meV, rms miss of an order that is left out 0.299 meV
pair   distance (Å)  pairs a cell  J (meV)         error (meV)
Eu–Eu  4.44–4.48     4             -1.464          0.015
Eu–Eu  4.54–4.57     3             0.539           0.021
Eu–Eu  4.59–4.59     1             0.559           0.041
Eu–Eu  6.33–6.35     3             -0.016          0.021
Eu–Eu  6.38–6.42     4             0.010           0.017
Eu–Eu  6.45–6.45     1             -0.004          0.042
Eu–Eu  8.93–8.93     4             -0.039          0.010
Eu–Eu  9.13–9.13     4             -0.044          0.009
Eu–Eu  9.98–10.03    5             0.000           0.012
Eu–Eu  10.04–10.09   4             not determined
Eu–Eu  10.12–10.16   4             0.001           0.013
Eu–Eu  10.19–10.22   3             not determined
Eu–Eu  11.78–11.78   4             -0.006          0.009
Eu–Eu  12.36–12.36   1             not determined

Our DFT code, HSE06, polymorph S8, the lowest order, run in supercell 100/010/002
Crystal: 108 atoms, lattice volume = 1918.313 Å³
Magnetization: 0.0000 μB (488.0000 up, 488.0000 down)
Absolute magnetization: 49.2241 μB (∫|ρ↑−ρ↓|, with the PAW one-centre terms)
E sigma→0 (E₀):  -313132.169067 eV

Our DFT code, HSE06, polymorph S8, a rival (uudddduu in 100/010/002), run in supercell 100/010/002
Crystal: 108 atoms, lattice volume = 1918.313 Å³
Magnetization: 0.0000 μB (488.0000 up, 488.0000 down)
Absolute magnetization: 49.2241 μB (∫|ρ↑−ρ↓|, with the PAW one-centre terms)
E sigma→0 (E₀):  -313132.169067 eV

That rival above the lowest order, polymorph S8. It is the closest among the orders that fit one supercell with the lowest, kept their moments before the hybrid and differ from it in the fitted pairs' alignments. The hybrid's difference is rounded to a hundredth of a meV
functional  meV a primitive cell
r²SCAN+U    0.000
HSE06       -0.000

Classical Monte Carlo on the fitted couplings, without anisotropy, polymorph S8. Those that aren't determined keep the damped fit's own values. The order parameter m is the root of the spins' share in their strongest wavevector, and the other columns are the largest cell's. χ is from the net moment's mean square with nothing subtracted, so in a cell with a net moment it grows with the cell
T (K)  m, 576 spins  m, 1536 spins  m, 3200 spins  C (k_B a spin)  χ (μB/T a spin)  net moment / saturation  wavevector
1.46   0.866         0.886          0.881          1.14            0.246            0.003                    0 0 0.5
1.94   0.821         0.754          0.839          1.01            0.254            0.004                    0 0 0.5
2.4    0.790         0.759          0.779          0.92            0.236            0.004                    0 0 0.5
3.18   0.686         0.694          0.744          1.09            0.237            0.005                    0 0 0.5
4.22   0.598         0.584          0.513          1.09            0.228            0.006                    0 0 0.5
5.22   0.526         0.485          0.452          1.38            0.255            0.007                    0 0 0.5
6.92   0.392         0.300          0.231          1.37            0.246            0.008                    0 0 0.375
9.19   0.243         0.168          0.124          0.97            0.294            0.010                    0 0 0.375
11.4   0.200         0.134          0.098          0.74            0.326            0.011                    0 0 0.25
15.1   0.177         0.116          0.083          0.41            0.3              0.012                    0.1 0.9 0.25

Peaks in that Monte Carlo, polymorph S8
spins  peak of m's variance (K)  maximum of smoothed C (K)  its height (k_B a spin)
576    4.52                      6.92                       1.48
1536   4.55                      6.45                       1.49
3200   4.54                      6.45                       1.46
peak of m's variance for 8 sets of couplings drawn from the fit's errors, each cooled through half as many temperatures, 576 spins (K): 4.09, 5.84, 6.65, 1.94, 3.02, 3.07, 2.26, 2.57
their standard deviation (K): 1.72
m at the lowest temperature (0.33 K), from the smallest cell to the largest: 0.973, 0.974, 0.974
the largest cell's strongest wavevector at the 39 temperatures below the peak: 0 0 0.5 at 39
its highest m there: 0.974

The lowest order after its own relaxation in r²SCAN+U+D4, polymorph S8
state         atoms  volume (Å³ an atom)  space group  E (eV)         gap (eV)  moments (μB)
lowest order  54     17.762               P1           -156825.54053  1.583     Eu +5.92,+5.92,-5.92,-5.92



Our DFT code, the run with spin–orbit coupling, polymorph S8. Fully relativistic potentials give this energy a zero of its own.
  R²SCAN+U gives a shell that isn't half full too little orbital moment, in an f shell by several times, so its orbital and total
  moments here are unreliable
Magnetization: |M| = 0.0002 μB,  M = (-0.0001, -0.0001, -0.0001) μB
E sigma→0 (E₀):  -156587.759170 eV
--- Hubbard shell moments (per corrected site; Tr N in electrons; μ in μ_B) ---
  shell 0 (Eu): Tr N=6.1545  μ_S=(+5.9697, -0.0008, +0.0001)  μ_L=(-0.3275, +0.0240, +0.0001)  μ=(+5.6422, +0.0233, +0.0002)
  shell 1 (Eu): Tr N=6.1538  μ_S=(+5.9697, +0.0007, +0.0003)  μ_L=(-0.3283, -0.0256, -0.0008)  μ=(+5.6415, -0.0249, -0.0005)
  shell 2 (Eu): Tr N=6.1556  μ_S=(-5.9720, -0.0008, -0.0004)  μ_L=(+0.3288, +0.0261, +0.0040)  μ=(-5.6432, +0.0253, +0.0036)
  shell 3 (Eu): Tr N=6.1553  μ_S=(-5.9700, +0.0007, -0.0000)  μ_L=(+0.3230, -0.0252, -0.0019)  μ=(-5.6470, -0.0245, -0.0019)

Our DFT code, high-frequency dielectric tensor by linear response in HSE06, polymorph S8, and the hybrid's share of exact exchange
  3.355   -0.029    0.070
 -0.029    3.397    0.047
  0.070    0.047    3.076
3 / trace = 3 / 9.827 = 0.305
Our DFT code warned that the k-mesh looks too coarse for this response.

On the structure relaxed in r2SCAN+EpsX+D4, polymorph S8 (54 atoms, P1, 17.463 Å³ an atom). The gaps are between the points of a coarse k-mesh, and so are upper limits
method and order                E (eV)         gap (eV)  net moment (μB)  moments (μB)
r2SCAN+EpsX+D4, lowest order    -156796.54079  5.622     0.0              Eu +5.89,+5.90,-5.90,-5.89
r2SCAN+EpsX+D4, parallel spins  -156796.53734  5.597     24.0             Eu +5.89,+5.90,+5.90,+5.89
HSE06+D4, lowest order          -156575.75678  3.286     0.0              Eu +5.87,+5.88,-5.88,-5.87

The lowest order's own cell after that relaxation, and its moments over 0.3 μB, polymorph S8
a =   8.8618  -0.0163  -0.0273  (Å; length 8.862)
b =   0.0376   9.1058   0.0157  (Å; length 9.106)
c =   0.3489   0.2516  11.6856  (Å; length 11.694)
element  fractional position   moment (μB)
Eu       0.7428 0.7450 0.5016  +5.89
Eu       0.7371 0.2460 0.4789  +5.90
Eu       0.2427 0.7430 0.5234  -5.90
Eu       0.2392 0.2394 0.5004  -5.89
